# Phonons of KPO3 in DFT: KRbTlP3O9

Calculated with VASP (r²SCAN+rVV10) and phonopy.

## The displacements

| Run | Atom | Displacement (Å) | Energy above the undisplaced cell (meV) | Restoring force over displacement (eV/Å²) | Electronic steps |
| --- | --- | --- | --- | --- | --- |
| 1 | O 1 | 0.0000 −0.0200 0.0000 | 5.70 | 35.524 | 9 |
| 2 | O 1 | −0.0200 0.0000 −0.0000 | 2.08 | 14.797 | 12 |
| 3 | O 1 | 0.0038 0.0000 −0.0196 | 4.37 | 24.570 | 9 |
| 4 | O 9 | 0.0000 −0.0200 0.0000 | 5.68 | 35.079 | 12 |
| 5 | O 9 | −0.0200 0.0000 −0.0000 | 3.76 | 21.022 | 9 |
| 6 | O 9 | 0.0038 0.0000 −0.0196 | 2.75 | 18.501 | 12 |
| 7 | O 17 | 0.0000 −0.0200 0.0000 | 0.59 | 6.317 | 9 |
| 8 | O 17 | −0.0200 0.0000 −0.0000 | 4.44 | 26.113 | 12 |
| 9 | O 17 | 0.0038 0.0000 −0.0196 | 4.64 | 27.968 | 9 |
| 10 | O 25 | 0.0000 −0.0200 0.0000 | 1.57 | 9.950 | 9 |
| 11 | O 25 | −0.0200 0.0000 −0.0000 | 9.47 | 50.146 | 12 |
| 12 | O 25 | 0.0038 0.0000 −0.0196 | 1.66 | 10.893 | 9 |
| 13 | O 33 | 0.0000 −0.0200 0.0000 | 0.33 | 6.748 | 9 |
| 14 | O 33 | −0.0200 0.0000 −0.0000 | 7.17 | 41.160 | 12 |
| 15 | O 33 | 0.0038 0.0000 −0.0196 | 2.23 | 15.087 | 9 |
| 16 | O 41 | 0.0000 −0.0200 0.0000 | 1.22 | 8.931 | 9 |
| 17 | O 41 | −0.0200 0.0000 −0.0000 | 0.34 | 6.991 | 9 |
| 18 | O 41 | 0.0038 0.0000 −0.0196 | 10.38 | 56.990 | 12 |
| 19 | P 49 | 0.0000 −0.0200 0.0000 | 7.84 | 41.657 | 12 |
| 20 | P 49 | −0.0200 0.0000 −0.0000 | 11.83 | 62.062 | 9 |
| 21 | P 49 | 0.0038 0.0000 −0.0196 | 15.49 | 83.602 | 12 |
| 22 | P 57 | 0.0000 −0.0200 0.0000 | 7.95 | 42.637 | 9 |
| 23 | P 57 | −0.0200 0.0000 −0.0000 | 16.54 | 88.399 | 12 |
| 24 | P 57 | 0.0038 0.0000 −0.0196 | 11.53 | 60.971 | 9 |
| 25 | K 65 | 0.0000 −0.0200 0.0000 | −0.19 | 2.855 | 9 |
| 26 | K 65 | −0.0200 0.0000 −0.0000 | −0.16 | 2.703 | 12 |
| 27 | K 65 | 0.0038 0.0000 −0.0196 | −0.31 | 2.492 | 9 |
| 28 | K 73 | 0.0000 −0.0200 0.0000 | −0.26 | 2.455 | 9 |
| 29 | K 73 | −0.0200 0.0000 −0.0000 | −0.32 | 2.188 | 9 |
| 30 | K 73 | 0.0038 0.0000 −0.0196 | −0.08 | 3.136 | 12 |
| 31 | O 1 | 0.0000 0.0200 0.0000 | 6.51 | 33.180 | 9 |
| 32 | O 1 | 0.0200 0.0000 0.0000 | 2.32 | 14.732 | 9 |
| 33 | O 1 | −0.0038 0.0000 0.0196 | 4.24 | 26.179 | 9 |
| 34 | O 9 | 0.0000 0.0200 0.0000 | 6.39 | 32.755 | 9 |
| 35 | O 9 | 0.0200 0.0000 0.0000 | 3.30 | 21.920 | 9 |
| 36 | O 9 | −0.0038 0.0000 0.0196 | 3.04 | 18.113 | 9 |
| 37 | O 17 | 0.0000 0.0200 0.0000 | 0.42 | 6.286 | 9 |
| 38 | O 17 | 0.0200 0.0000 0.0000 | 4.29 | 25.058 | 9 |
| 39 | O 17 | −0.0038 0.0000 0.0196 | 4.72 | 26.594 | 9 |
| 40 | O 25 | 0.0000 0.0200 0.0000 | 0.88 | 9.768 | 12 |
| 41 | O 25 | 0.0200 0.0000 0.0000 | 10.27 | 56.146 | 12 |
| 42 | O 25 | −0.0038 0.0000 0.0196 | 1.23 | 11.246 | 9 |
| 43 | O 33 | 0.0000 0.0200 0.0000 | 0.88 | 6.875 | 12 |
| 44 | O 33 | 0.0200 0.0000 0.0000 | 7.13 | 37.805 | 12 |
| 45 | O 33 | −0.0038 0.0000 0.0196 | 2.33 | 15.226 | 12 |
| 46 | O 41 | 0.0000 0.0200 0.0000 | 0.79 | 8.604 | 12 |
| 47 | O 41 | 0.0200 0.0000 0.0000 | 0.92 | 6.943 | 12 |
| 48 | O 41 | −0.0038 0.0000 0.0196 | 9.66 | 50.863 | 9 |
| 49 | P 49 | 0.0000 0.0200 0.0000 | 7.87 | 44.456 | 9 |
| 50 | P 49 | 0.0200 0.0000 0.0000 | 11.86 | 64.114 | 12 |
| 51 | P 49 | −0.0038 0.0000 0.0196 | 15.23 | 77.604 | 9 |
| 52 | P 57 | 0.0000 0.0200 0.0000 | 8.14 | 45.374 | 12 |
| 53 | P 57 | 0.0200 0.0000 0.0000 | 16.30 | 83.386 | 12 |
| 54 | P 57 | −0.0038 0.0000 0.0196 | 11.18 | 60.294 | 9 |
| 55 | K 65 | 0.0000 0.0200 0.0000 | −0.18 | 2.854 | 12 |
| 56 | K 65 | 0.0200 0.0000 0.0000 | −0.25 | 2.766 | 9 |
| 57 | K 65 | −0.0038 0.0000 0.0196 | −0.23 | 2.479 | 9 |
| 58 | K 73 | 0.0000 0.0200 0.0000 | −0.28 | 2.446 | 9 |
| 59 | K 73 | 0.0200 0.0000 0.0000 | −0.30 | 2.208 | 12 |
| 60 | K 73 | −0.0038 0.0000 0.0196 | −0.14 | 3.253 | 9 |

## The run that the report quotes

```
DAV:   6    -0.747516541164E+03    0.14961E-03   -0.19475E-03  1064   0.137E-01    0.244E-01
DAV:   7    -0.747516488637E+03    0.52527E-04   -0.25507E-04  1128   0.696E-02    0.124E-01
DAV:   8    -0.747516482729E+03    0.59086E-05   -0.11483E-04  1136   0.365E-02    0.692E-02
DAV:   9    -0.747516480040E+03    0.26888E-05   -0.14085E-05   736   0.170E-02    0.520E-02
DAV:  10    -0.747516468189E+03    0.11851E-04   -0.73970E-06   616   0.144E-02    0.870E-03
DAV:  11    -0.747516462028E+03    0.61610E-05   -0.34976E-06   544   0.869E-03    0.688E-03
DAV:  12    -0.747516460799E+03    0.12291E-05   -0.22894E-06   496   0.792E-03
   1 F= -.74751646E+03 E0= -.74751646E+03  d E =-.961733E-25
```

```
  FREE ENERGIE OF THE ION-ELECTRON SYSTEM (eV)
  ---------------------------------------------------
  free  energy   TOTEN  =      -747.51646080 eV

  energy  without entropy=     -747.51646080  energy(sigma->0) =     -747.51646080
 POSITION                                       TOTAL-FORCE (eV/Angst)
 -----------------------------------------------------------------------------------
     -6.66112     -1.65985     -6.05057        -0.147466      0.011622      0.088549
     -6.66112     -6.18922     -6.05057        -0.013779     -0.030183      0.009978
     -2.12884     -3.92453     -0.82696         0.012735     -0.025007     -0.009193
     -2.12884     -8.45390     -0.82696         0.013419     -0.024209     -0.008994
     -0.81616     -2.86951     -7.68670         0.007925      0.030473     -0.000781
     -0.81616     -7.39887     -7.68670         0.008564      0.025881     -0.003471
     -5.34843     -0.60483    -12.91031        -0.009040      0.026294      0.005655
     -5.34843     -5.13419    -12.91031        -0.008504      0.026922      0.006829
     -7.29980     -3.93142     -5.43242        -0.006354     -0.043913      0.005649
     -7.29980     -8.46078     -5.43242        -0.109392     -0.037183     -0.002246
     -1.49016     -1.66674     -1.44511        -0.006560     -0.028545      0.003365
     -1.49016     -6.19610     -1.44511        -0.008330     -0.029088      0.003801
     -0.17748     -0.59794     -8.30485        -0.011962      0.022833      0.010967
     -0.17748     -5.12731     -8.30485        -0.013559      0.025072      0.007542
     -5.98711     -2.86263    -12.29216         0.012381      0.026257     -0.005910
     -5.98711     -7.39199    -12.29216         0.012213      0.026156     -0.005288
     -6.38228     -0.96698     -3.61584        -0.460931      0.028803     -0.395878
     -6.38228     -5.49634     -3.61584        -0.006034      0.002713     -0.007149
     -2.40767     -3.23166     -3.26170         0.008191      0.003789      0.006890
     -2.40767     -7.76102     -3.26170         0.008120      0.004085      0.006445
     -1.09499     -3.56238    -10.12144         0.000819     -0.003416      0.008981
     -1.09499     -8.09175    -10.12144         0.001266     -0.004637      0.009222
     -5.06960     -1.29770    -10.47557        -0.000643     -0.003955     -0.008236
     -5.06960     -5.82707    -10.47557        -0.000731     -0.004406     -0.007633
     -8.72846     -1.23936     -4.60533        -1.002857     -0.204130      0.110276
     -8.72846     -5.76872     -4.60533        -0.011404      0.014235      0.015214
     -0.06150     -3.50404     -2.27220         0.008769      0.020343     -0.019487
     -0.06150     -8.03341     -2.27220         0.009339      0.011784     -0.020252
      1.25118     -3.29000     -9.13194        -0.002497     -0.016495     -0.012369
      1.25118     -7.81937     -9.13194        -0.002094     -0.017819     -0.012227
     -7.41578     -1.02532    -11.46507        -0.001308     -0.017161      0.012982
     -7.41578     -5.55468    -11.46507        -0.001450     -0.017194      0.013492
     -3.53735     -3.51932    -12.12684        -0.010426     -0.013020     -0.002327
     -3.53735     -8.04868    -12.12684        -0.010413     -0.013067     -0.001784
     -2.62724     -1.25463     -8.47018         0.016030     -0.012091      0.007113
     -2.62724     -5.78400     -8.47018         0.013724     -0.013126      0.004334
     -3.93992     -1.01005     -1.61044         0.018127      0.012999      0.007113
     -3.93992     -5.53941     -1.61044         0.015241      0.013172      0.004877
     -4.85004     -3.27473     -5.26710        -0.001994     -0.003653     -0.005601
     -4.85004     -7.80409     -5.26710        -0.017380      0.023769     -0.010438
     -0.16679     -1.21502    -13.02003        -0.010392      0.010138     -0.004622
     -0.16679     -5.74438    -13.02003        -0.011397      0.010324     -0.005408
     -5.99780     -3.47970     -7.57698         0.018358     -0.005236     -0.008172
     -5.99780     -8.00906     -7.57698         0.007859      0.011888      0.005070
     -7.31048     -3.31435     -0.71724         0.009848     -0.010120      0.006614
     -7.31048     -7.84371     -0.71724         0.009898     -0.009664      0.008088
     -1.47948     -1.04967     -6.16029        -0.001408     -0.008036      0.001511
     -1.47948     -5.57903     -6.16029        -0.009269     -0.008935     -0.002659
     -6.05071     -3.15305     -6.13151        -0.009249      0.092116      0.007473
     -6.05071     -7.68242     -6.13151         0.023470     -0.030110      0.006318
     -2.73925     -0.88837     -0.74602        -0.020026      0.007285      0.011095
     -2.73925     -5.41773     -0.74602        -0.014893      0.006837      0.012261
     -1.42657     -1.37631     -7.60576        -0.015866     -0.010400     -0.002083
     -1.42657     -5.90567     -7.60576        -0.011092     -0.005859      0.007549
     -4.73802     -3.64099    -12.99125         0.007809     -0.007910     -0.013954
     -4.73802     -8.17035    -12.99125         0.008536     -0.006589     -0.015690
     -7.32015     -0.87804     -4.78523         1.757779      0.162589      0.181335
     -7.30015     -5.40741     -4.78519         0.005064      0.009756      0.001948
     -1.48980     -3.14273     -2.09234        -0.004391      0.005575     -0.000311
     -1.48980     -7.67209     -2.09234        -0.004446      0.008440     -0.000417
     -0.17712     -3.65132     -8.95208         0.014718     -0.007491     -0.012413
     -0.17712     -8.18068     -8.95208         0.013244     -0.000085     -0.012370
     -5.98747     -1.38664    -11.64493        -0.009869     -0.005406      0.007370
     -5.98747     -5.91600    -11.64493        -0.009664     -0.005339      0.006024
     -3.53204     -0.98608     -4.47169        -0.019126     -0.000285     -0.003733
     -3.53204     -5.51544     -4.47169        -0.002666      0.000763     -0.003642
     -5.25792     -3.25076     -2.40585        -0.005857      0.007843     -0.004023
     -5.25792     -7.78012     -2.40585        -0.007058     -0.008752     -0.004136
     -3.94524     -3.54328     -9.26559        -0.004916      0.000185      0.004508
     -3.94524     -8.07265     -9.26559        -0.004121     -0.000090      0.004020
     -2.21935     -1.27860    -11.33143         0.001534      0.000016     -0.003670
     -2.21935     -5.80797    -11.33143         0.001647      0.000082     -0.003364
     -0.11501     -3.45589     -5.05530        -0.009753     -0.016664     -0.003388
     -0.11501     -7.98525     -5.05530        -0.013593      0.020615     -0.003806
     -8.67494     -1.19121     -1.82224         0.007447     -0.000427      0.021399
     -8.67494     -5.72057     -1.82224         0.001516      0.000099      0.001640
     -7.36226     -1.07347     -8.68197         0.004488     -0.002058      0.002008
     -7.36226     -5.60284     -8.68197         0.000709      0.000550      0.001306
      1.19767     -3.33815    -11.91504         0.001667     -0.000224      0.000178
      1.19767     -7.86752    -11.91504         0.001706     -0.000326      0.000136
 -----------------------------------------------------------------------------------
    total drift:                               -0.000987      0.000125      0.000447
```

## Frequencies at the wave vectors that the supercell holds, in THz

(0.500, 0.000, 0.000): 2.20 2.20 2.27 2.27 2.58 2.58 2.67 2.67 2.81 2.81 2.83 2.83 2.90 2.90 3.07 3.07 3.19 3.19 3.32 3.32 3.53 3.53 3.69 3.69 3.86 3.86 3.99 3.99 4.20 4.20 4.29 4.29 4.41 4.41 4.42 4.42 4.61 4.61 4.87 4.87 4.98 4.98 5.00 5.00 5.30 5.30 5.43 5.43 8.25 8.25 8.29 8.29 8.52 8.52 8.69 8.69 9.74 9.74 9.79 9.79 9.88 9.88 9.95 9.95 12.88 12.88 12.95 12.95 13.04 13.04 13.07 13.07 14.47 14.47 14.53 14.53 14.68 14.68 14.89 14.89 16.43 16.43 16.47 16.47 16.60 16.60 16.68 16.68 22.04 22.04 22.16 22.16 22.23 22.23 22.32 22.32 28.55 28.55 28.80 28.80 28.94 28.94 29.27 29.27 33.37 33.37 33.46 33.46 33.47 33.47 33.51 33.51 37.78 37.78 37.84 37.84 38.36 38.36 38.42 38.42

Further known sources of error: the electrons' incomplete convergence.
